# A search under pressure: KV12Ag2Au9O36

DFT here is VASP in r²SCAN+rVV10.

Au at 5 GPa, as DFT relaxed it:
Fm-3m; a 4.064, b 4.064, c 4.064, α 90.0, β 90.0, γ 90.0
Au 4b 0.500 0.000 0.000
Au has 12 neighbours at 2.87 Å.

VASP's OSZICAR for Au at 5 GPa, and the stress from its OUTCAR, to which the script adds a correction for the finite basis (the Pulay stress):
       N       E                     dE             d eps       ncg     rms          rms(c)
DAV:   1    -0.494329528897E+02   -0.49433E+02   -0.59510E-01  8040   0.126E+01    0.528E+00
DAV:   2    -0.494201886384E+02    0.12764E-01   -0.84858E-03  7920   0.176E+00    0.349E+00
DAV:   3    -0.494195470282E+02    0.64161E-03   -0.33742E-03  7928   0.841E-01    0.624E-01
DAV:   4    -0.494194252629E+02    0.12177E-03   -0.28047E-04  7376   0.450E-01    0.304E-02
DAV:   5    -0.494194348966E+02   -0.96337E-05   -0.14398E-05  6760   0.379E-02    0.184E-02
DAV:   6    -0.494194370840E+02   -0.21874E-05   -0.35149E-07  6280   0.139E-02    0.121E-03
DAV:   7    -0.494194371557E+02   -0.71674E-07   -0.77741E-08  3824   0.277E-03
   1 F= -.49419437E+02 E0= -.49418959E+02  d E =-.955955E-03
  in kB      51.37850    51.37850    51.37850    -0.00000    -0.00000    -0.00000
  external pressure =       51.38 kB  Pullay stress =        0.00 kB

Au2O3 at 5 GPa, as DFT relaxed it:
Fdd2; a 10.504, b 12.772, c 3.716, α 90.0, β 90.0, γ 90.0
Au 16b 0.632 0.954 0.246
O 8a 0.500 0.500 0.080
O 16b 0.732 0.583 0.871
Au has 4 O at 1.95–2.05 Å.

VASP's OSZICAR for Au2O3 at 5 GPa, and the stress from its OUTCAR, to which the script adds a correction for the finite basis (the Pulay stress):
       N       E                     dE             d eps       ncg     rms          rms(c)
DAV:   1    -0.233857541970E+03   -0.23386E+03   -0.29893E+00 17332   0.207E+01    0.794E+00
DAV:   2    -0.233841802295E+03    0.15740E-01   -0.15824E-01 19068   0.691E+00    0.612E+00
DAV:   3    -0.233845177361E+03   -0.33751E-02   -0.35253E-02 17804   0.399E+00    0.229E+00
DAV:   4    -0.233836055118E+03    0.91222E-02   -0.84949E-03 18636   0.211E+00    0.380E-01
DAV:   5    -0.233836359811E+03   -0.30469E-03   -0.37483E-03 17572   0.411E-01    0.105E-01
DAV:   6    -0.233836324053E+03    0.35758E-04   -0.14150E-04 16372   0.165E-01    0.660E-02
DAV:   7    -0.233836334584E+03   -0.10531E-04   -0.40204E-05 14420   0.583E-02    0.164E-02
DAV:   8    -0.233836335704E+03   -0.11204E-05   -0.36594E-06  6980   0.433E-02
   1 F= -.23383634E+03 E0= -.23383634E+03  d E =-.660771E-13
  in kB      49.05469    48.93383    47.11124     0.00000     0.00000     0.00000
  external pressure =       48.37 kB  Pullay stress =        0.00 kB

V3AgO8 at 5 GPa, as DFT relaxed it:
P2/c; a 9.552, b 5.536, c 4.736, α 90.0, β 90.9, γ 90.0
V 2e 0.000 0.322 0.750
V 4g 0.242 0.182 0.251
Ag 2f 0.500 0.302 0.750
O 4g 0.350 0.623 0.884
O 4g 0.325 0.092 0.945
O 4g 0.115 0.136 0.586
O 4g 0.106 0.620 0.579
V has 5 or 6 O at 1.61–2.10 Å, not counting any longer bonds; Ag has 6 O at 2.25–2.38 Å.

VASP's OSZICAR for V3AgO8 at 5 GPa, and the stress from its OUTCAR, to which the script adds a correction for the finite basis (the Pulay stress):
       N       E                     dE             d eps       ncg     rms          rms(c)
DAV:   1    -0.279145980724E+03   -0.27915E+03   -0.61386E+00 11904   0.285E+01    0.581E+00
DAV:   2    -0.280022115302E+03   -0.87613E+00   -0.26050E+00 12176   0.373E+01    0.110E+01
DAV:   3    -0.278648793119E+03    0.13733E+01   -0.12250E+00 11936   0.281E+01    0.112E+00
DAV:   4    -0.278671433312E+03   -0.22640E-01   -0.18663E-01 12632   0.328E+00    0.712E-01
DAV:   5    -0.278671327167E+03    0.10614E-03   -0.28484E-02 11920   0.238E+00    0.435E-01
DAV:   6    -0.278670036466E+03    0.12907E-02   -0.56519E-03 12480   0.139E+00    0.223E-01
DAV:   7    -0.278669393499E+03    0.64297E-03   -0.16044E-03 12344   0.629E-01    0.719E-02
DAV:   8    -0.278669407413E+03   -0.13913E-04   -0.56805E-04 11744   0.230E-01    0.520E-02
DAV:   9    -0.278669401903E+03    0.55095E-05   -0.74928E-05  8896   0.923E-02    0.322E-02
DAV:  10    -0.278669394000E+03    0.79036E-05   -0.28552E-05  6744   0.842E-02    0.648E-03
DAV:  11    -0.278669393040E+03    0.95990E-06   -0.85960E-06  5640   0.471E-02
   1 F= -.27866939E+03 E0= -.27866939E+03  d E =-.111217E-59
  in kB      39.30270    39.21551    40.67533     0.00000     0.00000     0.06765
  external pressure =       39.73 kB  Pullay stress =        0.00 kB

V2O5 at 5 GPa, as DFT relaxed it:
P21/m; a 6.168, b 3.538, c 6.616, α 90.0, β 90.8, γ 90.0
V 2e 0.242 0.750 0.203
V 2e 0.695 0.750 0.399
O 2e 0.241 0.250 0.292
O 2e 0.539 0.750 0.180
O 2e 0.945 0.750 0.325
O 2e 0.644 0.250 0.467
O 2e 0.168 0.750 0.977
V has 5 O at 1.56–2.08 Å, not counting any longer bonds.

VASP's OSZICAR for V2O5 at 5 GPa, and the stress from its OUTCAR, to which the script adds a correction for the finite basis (the Pulay stress):
       N       E                     dE             d eps       ncg     rms          rms(c)
DAV:   1    -0.157027196823E+03   -0.15703E+03   -0.40584E+00 10757   0.444E+01    0.881E+00
DAV:   2    -0.157835981688E+03   -0.80878E+00   -0.54602E+00 11384   0.691E+01    0.138E+01
DAV:   3    -0.155726644587E+03    0.21093E+01   -0.16256E+00 11280   0.486E+01    0.118E+00
DAV:   4    -0.155728845639E+03   -0.22011E-02   -0.33334E-01 11504   0.466E+00    0.952E-01
DAV:   5    -0.155718189902E+03    0.10656E-01   -0.21244E-02 11280   0.332E+00    0.336E-01
DAV:   6    -0.155720797122E+03   -0.26072E-02   -0.81088E-03 11496   0.196E+00    0.450E-01
DAV:   7    -0.155719579977E+03    0.12171E-02   -0.14480E-03 11432   0.864E-01    0.321E-01
DAV:   8    -0.155718350510E+03    0.12295E-02   -0.13024E-03 11464   0.917E-01    0.824E-02
DAV:   9    -0.155718337812E+03    0.12698E-04   -0.34863E-04 11528   0.203E-01    0.299E-02
DAV:  10    -0.155718327278E+03    0.10534E-04   -0.25707E-05  7896   0.110E-01    0.766E-03
DAV:  11    -0.155718326993E+03    0.28502E-06   -0.80863E-06  5800   0.527E-02
   1 F= -.15571833E+03 E0= -.15571833E+03  d E =-.795071E-33
  in kB      39.18599    38.63532    39.01686     0.00000     0.00000     0.18776
  external pressure =       38.95 kB  Pullay stress =        0.00 kB

KV3O8 at 5 GPa, as DFT relaxed it:
P21/m; a 4.856, b 8.058, c 7.140, α 90.0, β 95.3, γ 90.0
K 2e 0.051 0.750 0.412
V 4f 0.438 0.050 0.201
V 2e 0.937 0.250 0.098
O 4f 0.697 0.085 0.008
O 2e 0.831 0.750 0.048
O 4f 0.106 0.091 0.268
O 4f 0.572 0.918 0.346
O 2e 0.589 0.250 0.285
K has 10 O at 2.65–2.95 Å; V has 5 O at 1.58–1.97 Å, not counting any longer bonds.

VASP's OSZICAR for KV3O8 at 5 GPa, and the stress from its OUTCAR, to which the script adds a correction for the finite basis (the Pulay stress):
       N       E                     dE             d eps       ncg     rms          rms(c)
DAV:   1    -0.269990303422E+03   -0.26999E+03   -0.10837E+01  7592   0.616E+01    0.165E+01
DAV:   2    -0.271149570215E+03   -0.11593E+01   -0.16277E+01  7928   0.928E+01    0.247E+01
DAV:   3    -0.264752761502E+03    0.63968E+01   -0.46828E+00  7152   0.735E+01    0.327E+00
DAV:   4    -0.264655605403E+03    0.97156E-01   -0.12313E+00  7816   0.927E+00    0.194E+00
DAV:   5    -0.264613073728E+03    0.42532E-01   -0.70139E-02  7656   0.438E+00    0.845E-01
DAV:   6    -0.264605098485E+03    0.79752E-02   -0.18009E-02  7680   0.215E+00    0.413E-01
DAV:   7    -0.264605298549E+03   -0.20006E-03   -0.95874E-03  8008   0.117E+00    0.322E-01
DAV:   8    -0.264605016369E+03    0.28218E-03   -0.16928E-03  7440   0.730E-01    0.205E-01
DAV:   9    -0.264604964945E+03    0.51424E-04   -0.70431E-04  7800   0.547E-01    0.112E-01
DAV:  10    -0.264604842543E+03    0.12240E-03   -0.23949E-04  7248   0.231E-01    0.187E-02
DAV:  11    -0.264604850540E+03   -0.79971E-05   -0.44124E-05  5352   0.761E-02    0.972E-03
DAV:  12    -0.264604853018E+03   -0.24777E-05   -0.49516E-06  3360   0.357E-02
   1 F= -.26460485E+03 E0= -.26460485E+03  d E =-.208586E-51
  in kB      40.99791    40.85175    40.46856     0.00000     0.00000     0.25634
  external pressure =       40.77 kB  Pullay stress =        0.00 kB
